# Phonons of Cs2Al2SnAs4 in DFT: CsAlSnAs2

Calculated with VASP (r²SCAN+rVV10) and phonopy.

## The displacements

| Run | Atom | Displacement (Å) | Energy above the undisplaced cell (meV) | Restoring force over displacement (eV/Å²) | Electronic steps |
| --- | --- | --- | --- | --- | --- |
| 1 | Al 1 | −0.0136 −0.0092 −0.0114 | 1.49 | 7.495 | 11 |
| 2 | Al 1 | −0.0136 −0.0092 0.0114 | 2.06 | 10.488 | 12 |
| 3 | As 13 | −0.0000 0.0200 0.0000 | 0.81 | 7.264 | 12 |
| 4 | As 13 | −0.0136 −0.0092 −0.0114 | 0.84 | 5.184 | 11 |
| 5 | As 13 | −0.0136 −0.0092 0.0114 | 2.47 | 7.066 | 11 |
| 6 | Sn 37 | −0.0136 −0.0092 −0.0114 | 1.92 | 9.556 | 11 |
| 7 | Cs 43 | −0.0136 −0.0092 −0.0114 | 0.54 | 1.584 | 11 |
| 8 | Cs 43 | −0.0000 0.0200 0.0000 | −0.38 | 1.519 | 11 |
| 9 | Al 1 | 0.0136 0.0092 0.0114 | 1.57 | 7.875 | 11 |
| 10 | Al 1 | 0.0136 0.0092 −0.0114 | 2.03 | 10.036 | 10 |
| 11 | As 13 | 0.0000 −0.0200 0.0000 | 2.10 | 7.267 | 12 |
| 12 | As 13 | 0.0136 0.0092 0.0114 | 1.23 | 5.149 | 11 |
| 13 | As 13 | 0.0136 0.0092 −0.0114 | 0.41 | 7.377 | 11 |
| 14 | Sn 37 | 0.0136 0.0092 0.0114 | 1.99 | 10.033 | 11 |
| 15 | Cs 43 | 0.0136 0.0092 0.0114 | 0.08 | 1.585 | 11 |
| 16 | Cs 43 | 0.0000 −0.0200 0.0000 | 0.99 | 1.538 | 11 |

## The run that the report quotes

```
DAV:   6    -0.918030131074E+03   -0.67351E-04   -0.10883E-03  1280   0.259E-01    0.572E-02
DAV:   7    -0.918030122380E+03    0.86937E-05   -0.28210E-04  1280   0.135E-01    0.289E-02
DAV:   8    -0.918030138022E+03   -0.15642E-04   -0.11181E-04  1128   0.772E-02    0.167E-02
DAV:   9    -0.918030143109E+03   -0.50871E-05   -0.29058E-05   864   0.531E-02    0.773E-03
DAV:  10    -0.918030148460E+03   -0.53508E-05   -0.16754E-05   880   0.273E-02    0.213E-03
DAV:  11    -0.918030150277E+03   -0.18174E-05   -0.45501E-06   600   0.213E-02    0.908E-04
DAV:  12    -0.918030150738E+03   -0.46045E-06   -0.16642E-06   472   0.133E-02
   1 F= -.91803015E+03 E0= -.91803015E+03  d E =-.864506E-25
```

```
  FREE ENERGIE OF THE ION-ELECTRON SYSTEM (eV)
  ---------------------------------------------------
  free  energy   TOTEN  =      -918.03015074 eV

  energy  without entropy=     -918.03015074  energy(sigma->0) =     -918.03015074
 POSITION                                       TOTAL-FORCE (eV/Angst)
 -----------------------------------------------------------------------------------
     -5.97391     -3.27613     -3.73618         0.159425      0.068194     -0.121091
     -8.94046      2.78919      3.74759        -0.001588     -0.002875      0.001106
    -11.92061     -3.26692     -3.74759        -0.002137     -0.001488      0.001560
     -5.96031     -3.26692      3.74759        -0.000602     -0.001287     -0.001249
     -8.94046      2.78919     -3.74759         0.001476     -0.004563      0.001412
    -11.92061     -3.26692      3.74759         0.000736     -0.000490     -0.000845
     -5.96031      3.26692      3.74759        -0.000845      0.001666      0.000316
     -8.94046     -2.78919     -3.74759        -0.016243      0.020813     -0.014761
    -11.92061      3.26692      3.74759        -0.023701     -0.005143     -0.002893
     -5.96031      3.26692     -3.74759         0.002033      0.000715      0.002431
     -8.94046     -2.78919      3.74759        -0.002104      0.002648     -0.002350
    -11.92061      3.26692     -3.74759        -0.002084      0.001890     -0.003067
    -13.25927      1.69923     -2.26252         0.011165      0.031651     -0.053508
     -7.29897      1.69923     -2.26252         0.007731      0.034827     -0.055049
    -10.27912     -4.35688      5.23266         0.009652      0.030630     -0.053083
     -4.31881      4.35688      2.26252         0.009853     -0.031988      0.054713
     -7.29896     -1.69923     -5.23266         0.007266     -0.050333      0.072190
    -10.27912      4.35688      2.26252         0.010789     -0.030748      0.053479
     -7.60180     -4.35688      2.26252        -0.007706      0.031601      0.053473
    -10.58196      1.69923     -5.23266        -0.009608      0.032766      0.054972
    -13.56211     -4.35688      2.26252        -0.009399      0.032087      0.053477
     -7.60180      4.35688      5.23266        -0.008709     -0.031240     -0.053790
    -10.58196     -1.69923     -2.26252        -0.008687     -0.036144     -0.051907
     -4.62165     -1.69923     -2.26252        -0.025790     -0.044339     -0.057914
     -4.31881      4.35688     -2.26252         0.007800     -0.033089     -0.053198
     -7.29896     -1.69923      5.23266         0.009854     -0.032227     -0.053846
    -10.27912      4.35688     -2.26252         0.011968     -0.028169     -0.051612
     -7.60180     -4.35688     -2.26252        -0.074486     -0.016313      0.020221
    -10.58196      1.69923      5.23266        -0.005955      0.031473     -0.051597
    -13.56211     -4.35688     -2.26252        -0.008292      0.031919     -0.054418
     -7.60180      4.35688     -5.23266        -0.009879     -0.027218      0.055502
    -10.58196     -1.69923      2.26252        -0.006159     -0.036231      0.056157
     -4.62165     -1.69923      2.26252        -0.008639     -0.032033      0.054920
    -13.25927      1.69923      2.26252        -0.031453      0.050946      0.100574
     -7.29897      1.69923      2.26252         0.009724      0.032588      0.054027
    -10.27912     -4.35688     -5.23266         0.013354      0.030892      0.058420
     -8.94046     -6.05611     -3.74759        -0.009361     -0.012299     -0.011287
    -11.92061      0.00000      3.74759        -0.002431      0.005309     -0.009287
     -5.96031      0.00000      3.74759        -0.000426     -0.000427     -0.000559
     -8.94046     -6.05611      3.74759        -0.000284     -0.000240     -0.000519
    -11.92061     -0.00000     -3.74759         0.000994      0.000717     -0.001894
     -5.96031     -0.00000     -3.74759         0.001956     -0.014951      0.000538
     -7.55919     -1.40735     -0.00000        -0.005546      0.036200      0.001826
     -1.59888     10.70486     -0.00000        -0.007452      0.033761     -0.001233
    -13.51950     -1.40735      0.00000        -0.006112      0.034574      0.001202
     -4.57904      7.46346      0.00000        -0.003690     -0.033508      0.001658
    -16.49965     -4.64875      0.00000        -0.006715     -0.034849      0.000034
    -10.53934     -4.64875     -0.00000        -0.007777     -0.033588      0.001833
     -4.36142      1.40735     -0.00000         0.005974     -0.034640     -0.000542
    -16.28204    -10.70486     -0.00000         0.007670     -0.033600      0.000129
    -10.32173      1.40735     -0.00000         0.005772     -0.034559      0.001594
     -7.34158      4.64875      0.00000         0.006820      0.032648      0.001706
     -1.38127      4.64875     -0.00000         0.006372      0.034782     -0.000755
    -13.30188     -7.46346      0.00000         0.005477      0.033279      0.002786
 -----------------------------------------------------------------------------------
    total drift:                               -0.000110     -0.000367      0.000366
```

## Frequencies at the wave vectors that the supercell holds, in THz

(0.333, 0.333, −0.333): 1.13 1.32 1.33 1.41 1.42 1.43 1.49 1.56 1.66 1.74 1.78 1.80 1.86 1.96 2.01 2.02 2.15 2.38 2.43 2.47 2.51 2.69 2.74 2.89 3.29 3.47 3.84 3.95 4.04 4.18 4.98 5.18 5.42 5.54 5.60 5.74 6.17 6.19 6.33 6.42 6.64 6.70 7.97 8.17 8.37 8.38 8.83 8.85 9.28 9.72 10.74 11.13 11.19 11.44
